# A search for the first reaction for F1-1: AlAg10B5Se6S8

Its self-consistent runs, the preliminary ones and those for corrections included. Energies and band edges depend on the cutoff and k-points, and different programs and functionals share no zero
| Program | Functional | Cutoff (eV) | Cell | Å³/atom | k-points | Energy (eV) | Pressure (GPa) | Largest force (eV/Å) |
| --- | --- | --- | --- | --- | --- | --- | --- | --- |
| VASP | r2scan+rvv10 (spin) | 500 | Ag8Se4 | 20.184 | 10 | −208.00235 |  | 0.0681 |
| VASP | r2scan+rvv10 | 600 | Ag8Se4 | 19.681 | 12 | −208.23296 | 0.037 | 0.0096 |
| VASP | r2scan+rvv10 (spin) | 500 | Ag8Se4 | 19.681 | 24 | −208.08990 |  | 0.0085 |
| VASP | r2scan+rvv10 | 500 | Ag8Se4 | 19.681 | 24 | −208.08989 |  | 0.0120 |
| VASP | r2scan+rvv10 | 600 | Ag8Se4 | 19.681 | 48 | −208.24038 | 0.020 | 0.0089 |
| VASP | r2scan+rvv10 (spin) | 500 | B16S24 | 23.506 | 5 | −323.49082 |  | 0.0999 |
| VASP | r2scan+rvv10 | 600 | B16S24 | 19.635 | 4 | −324.35520 | 0.008 | 0.0024 |
| VASP | r2scan+rvv10 | 600 | B16S24 | 19.640 | 4 | −324.35700 | 0.004 | 0.0013 |
| VASP | r2scan+rvv10 | 600 | B16S24 | 19.640 | 12 | −324.35863 | 0.064 | 0.0032 |
| VASP | r2scan+rvv10 (spin) | 500 | Al2Ag2S4 | 21.269 | 8 | −89.36711 |  | 0.0320 |
| VASP | r2scan+rvv10 | 600 | Al2Ag2S4 | 20.979 | 5 | −89.34473 | −0.000 | 0.0049 |
| VASP | r2scan+rvv10 | 600 | Al2Ag2S4 | 20.979 | 20 | −89.42156 | −0.012 | 0.0684 |
| VASP | r2scan+rvv10 (spin) | 500 | Al2Ag2Se4 | 24.587 | 6 | −113.18006 |  | 0.0151 |
| VASP | r2scan+rvv10 | 600 | Al2Ag2Se4 | 24.345 | 5 | −113.10797 | −0.010 | 0.0080 |
| VASP | r2scan+rvv10 | 600 | Al2Ag2Se4 | 24.345 | 18 | −113.23320 | −0.107 | 0.0951 |
| VASP | r2scan+rvv10 (spin) | 500 | Ag4Se8 | 23.094 | 4 | −189.14638 |  | 0.0921 |
| VASP | r2scan+rvv10 | 600 | Ag4Se8 | 22.691 | 6 | −189.28169 | 0.010 | 0.0085 |
| VASP | r2scan+rvv10 (spin) | 500 | Ag4Se8 | 22.691 | 11 | −189.36028 |  | 0.0397 |
| VASP | r2scan+rvv10 | 500 | Ag4Se8 | 22.691 | 11 | −189.36028 |  | 0.0387 |
| VASP | r2scan+rvv10 | 600 | Ag4Se8 | 22.691 | 22 | −189.40894 | −0.040 | 0.0015 |
| VASP | r2scan+rvv10 (spin) | 500 | B8S16 | 24.333 | 7 | −194.13427 |  | 0.1177 |
| VASP | r2scan+rvv10 | 600 | B8S16 | 20.292 | 5 | −194.65585 | 0.057 | 0.0220 |
| VASP | r2scan+rvv10 | 600 | B8S16 | 20.308 | 5 | −194.65617 | 0.003 | 0.0017 |
| VASP | r2scan+rvv10 | 600 | B8S16 | 20.308 | 20 | −194.66362 | 0.053 | 0.0030 |
| VASP | r2scan+rvv10 (spin) | 500 | Al2B2O6 | 7.938 | 13 | −92.71941 |  | 0.0480 |
| VASP | r2scan+rvv10 | 600 | Al2B2O6 | 7.857 | 10 | −92.73352 | −0.085 | 0.0021 |
| VASP | r2scan+rvv10 | 600 | Al2B2O6 | 7.857 | 32 | −92.73327 | −0.084 | 0.0017 |
| VASP | r2scan+rvv10 (spin) | 500 | B16S24 | 25.291 | 4 | −323.02641 |  | 0.0743 |
| VASP | r2scan+rvv10 | 600 | B16S24 | 19.626 | 4 | −324.35446 | −0.002 | 0.0206 |
| VASP | r2scan+rvv10 | 600 | B16S24 | 19.644 | 4 | −324.35687 | 0.009 | 0.0030 |
| VASP | r2scan+rvv10 | 600 | B16S24 | 19.644 | 12 | −324.35852 | 0.065 | 0.0037 |
